# Charges and bonding: Al3Co2Cu9B2P2Cl36, polymorph F3

The nominal charges in Al3Co2Cu9B2P2Cl36 are Al +3, Co +3, Cu +1, B +3, P +3 and Cl -1.

Charges and bonding of Al3Co2Cu9B2P2Cl36 in polymorph F3
Orderings: F3-2 (P1), 54 atoms, standing for 71% of the weight at 300 K; F3-1 (P1), 54 atoms, standing for 26% of the weight at 300 K
Each share includes any other orderings that were assigned to it
Spins: in F3-2 (P1) collinear, with opposed sublattices, the lowest order found in this cell; in F3-1 (P1) parallel, as relaxed; U − J: Co 2.7 eV, as calculated in VASP for this composition, chosen within the range tried to match HSE06's moment
The orderings' spin orders differ, so the means and the spread mix that with the atoms' order
Method: Bader basins of the density in r²SCAN+U with rVV10, by critic2
Means are weighted over the orderings

Bader charges (e) and basin volumes (Å³), as each element's mean (± is the change with lighter settings and to HSE06, and at least 0.01)
Al: +2.39 ± 0.02, nominal charge +3, volume 4.7
Co: +1.20 ± 0.01, nominal charge +3, volume 12.3
Cu: +0.62 ± 0.02, nominal charge +1, volume 14.8, sites from +0.55 to +0.66
B: +2.00 ± 0.01, nominal charge +3, volume 2.6
P: +2.24 ± 0.02, nominal charge +3, volume 9.3, sites from +1.65 to +2.83
Cl: -0.66 ± 0.01, nominal charge -1, volume 29.4, sites from -0.80 to -0.49
Nominal charges are assumed with the formula, for every polymorph alike, and need not be this structure's oxidation states

Hirshfeld charges (e), as each element's mean
Al +0.26, Co +0.21, Cu +0.13, B +0.10, P +0.28, Cl -0.09

Least density on the line between neighbours (e/Å³), as a mean, with their mean distance and the ELF there
P–Cl: 1.03 at 1.98 Å, ELF 0.85
B–Cl: 0.84 at 1.86 Å, ELF 0.74
Cu–P: 0.72 at 2.13 Å, ELF 0.44
Co–Cl: 0.49 at 2.27 Å, ELF 0.19
Al–Cl: 0.47 at 2.15 Å, ELF 0.81
Cu–Cl: 0.45 at 2.31 Å, ELF 0.20
Cu–Cu: 0.30 at 2.47 Å, ELF 0.20
Co–Cu: 0.17 at 2.90 Å, ELF 0.17
Only the outer shell of Al and B counts in this ELF, which raises it beside those elements even where a bond is ionic. A high value there doesn't show covalent bonding.

Range of the smooth density's electrostatic energy at the nuclei, among each element's sites (eV; not core levels: no exchange, correlation or one-centre terms)
F3-2 (P1): Al 0.48, Co 0.45, Cu 1.15, B 0.19, P 2.81, Cl 3.37
F3-1 (P1): Al 0.52, Co 0.45, Cu 1.24, B 0.48, P 2.87, Cl 3.41

Moments of 0.1 μB or more, in spheres, in F3-2 (P1) (radii Co 1.01 Å; the spin outside is missed, so projected moments can be larger)
Co +2.56, -2.57

Wall time and hardware
r²SCAN+rVV10+U, self-consistent (for the charges), in VASP at 600 eV, 54 atoms of F3-2 (P1), 8 k-points, 256 bands: 2657 s on 16 CPU cores (AMD EPYC)
r²SCAN+rVV10+U, ELF of converged orbitals (for the charges), in VASP at 600 eV, 54 atoms of F3-2 (P1), 8 k-points, 256 bands: 32 s on 16 CPU cores (AMD EPYC)
r²SCAN+U, self-consistent (for the charges' error bars), in VASP at 500 eV, 54 atoms of F3-2 (P1), 1 k-point, 256 bands: 308 s on 16 CPU cores (AMD EPYC)
HSE06, self-consistent from converged r²SCAN+U orbitals (for the charges' error bars), in VASP at 500 eV, 54 atoms of F3-2 (P1), 1 k-point, 224 bands: 633 s on 16 CPU cores (AMD EPYC)
r²SCAN+rVV10+U, self-consistent (for the charges), in VASP at 600 eV, 54 atoms of F3-1 (P1), 8 k-points, 260 bands: 3010 s on 16 CPU cores (AMD EPYC)
r²SCAN+rVV10+U, ELF of converged orbitals (for the charges), in VASP at 600 eV, 54 atoms of F3-1 (P1), 8 k-points, 260 bands: 26 s on 16 CPU cores (AMD EPYC)
r²SCAN+U, self-consistent (for the charges' error bars), in VASP at 500 eV, 54 atoms of F3-1 (P1), 1 k-point, 260 bands: 542 s on 16 CPU cores (AMD EPYC)
HSE06, self-consistent from converged r²SCAN+U orbitals (for the charges' error bars), in VASP at 500 eV, 54 atoms of F3-1 (P1), 1 k-point, 224 bands: 1155 s on 16 CPU cores (AMD EPYC)
Bader basins in critic2, 54 atoms of F3-2 (P1), grid 192×200×200: 39.2 s with 16 CPU threads (AMD EPYC)
Hirshfeld charges in critic2, 54 atoms of F3-2 (P1), grid 192×200×200: 40.4 s with 16 CPU threads (AMD EPYC)
Bader basins in critic2, 54 atoms of F3-1 (P1), grid 192×200×200: 25.1 s with 16 CPU threads (AMD EPYC)
Hirshfeld charges in critic2, 54 atoms of F3-1 (P1), grid 192×200×200: 33.6 s with 16 CPU threads (AMD EPYC)
